# Thermodynamic integration for Ba2MgBr6: Ba5Mg4Br18

Its self-consistent runs, the preliminary ones and those for corrections included. Energies and band edges depend on the cutoff and k-points, and different programs and functionals share no zero
| Program | Functional | Cutoff (eV) | Cell | Å³/atom | k-points | Energy (eV) | Pressure (GPa) | Largest force (eV/Å) |
| --- | --- | --- | --- | --- | --- | --- | --- | --- |
| VASP | r2scan+rvv10 | 600 | Ba4Mg2Br12 | 32.030 | 10 | −315.12148 | 0.021 | 0.0032 |
| VASP | r2scan+rvv10 | 600 | Ba8Mg4Br24 | 40.338 | 3 | −621.75746 | −1.062 | 1.2838 |
| VASP | r2scan+rvv10 | 600 | Ba8Mg4Br24 | 36.265 | 4 | −622.77186 | −0.083 | 2.2339 |
| VASP | r2scan+rvv10 | 600 | Ba8Mg4Br24 | 50.097 | 3 | −614.38161 | −0.701 | 1.8080 |
| VASP | r2scan+rvv10 | 600 | Ba8Mg4Br24 | 32.398 | 3 | −629.08434 | 0.286 | 1.1245 |
| VASP | r2scan+rvv10 | 600 | Ba8Mg4Br24 | 44.436 | 3 | −615.48269 | −0.016 | 2.4120 |
| VASP | r2scan+rvv10 | 600 | Ba8Mg4Br24 | 45.989 | 4 | −615.20924 | 0.315 | 4.1421 |
| VASP | r2scan+rvv10 | 600 | Ba8Mg4Br24 | 35.577 | 3 | −625.78373 | −0.667 | 1.7506 |
| VASP | r2scan+rvv10 | 600 | Ba8Mg4Br24 | 34.542 | 3 | −626.47389 | −0.421 | 1.4908 |
| VASP | r2scan+rvv10 | 600 | Ba8Mg4Br24 | 44.682 | 3 | −616.84299 | −1.013 | 1.9833 |
| VASP | r2scan+rvv10 | 600 | Ba8Mg4Br24 | 34.074 | 4 | −627.87377 | −1.297 | 0.9271 |
| VASP | r2scan+rvv10 | 600 | Ba8Mg4Br24 | 32.895 | 3 | −628.64293 | −0.072 | 1.1572 |
| VASP | r2scan+rvv10 | 600 | Ba8Mg4Br24 | 32.773 | 3 | −627.64679 | 0.669 | 2.2337 |
| VASP | r2scan+rvv10 | 600 | Ba8Mg4Br24 | 50.027 | 3 | −614.77201 | −1.491 | 2.0313 |
